# Phonons of LiPb2O4 in DFT: Li2Pb3XeO9

Calculated with VASP (r²SCAN+rVV10) and phonopy.

## The displacements

| Run | Atom | Displacement (Å) | Energy above the undisplaced cell (meV) | Restoring force over displacement (eV/Å²) | Electronic steps |
| --- | --- | --- | --- | --- | --- |
| 1 | Li 1 | 0.0156 0.0125 0.0000 | 1.23 | 4.737 | 8 |
| 2 | Li 1 | 0.0000 0.0000 0.0200 | 0.93 | 3.773 | 11 |
| 3 | Li 5 | 0.0156 0.0125 0.0000 | 1.32 | 5.755 | 8 |
| 4 | Li 5 | 0.0000 0.0000 0.0200 | 1.01 | 3.450 | 8 |
| 5 | O 9 | 0.0156 0.0125 0.0000 | 1.90 | 11.023 | 8 |
| 6 | O 9 | 0.0000 0.0000 0.0200 | 1.64 | 4.716 | 8 |
| 7 | O 13 | 0.0156 0.0125 0.0000 | 1.97 | 10.136 | 8 |
| 8 | O 13 | 0.0000 0.0000 0.0200 | 1.68 | 6.834 | 8 |
| 9 | O 17 | 0.0156 0.0125 0.0000 | 2.18 | 11.021 | 8 |
| 10 | O 17 | 0.0000 0.0000 0.0200 | 0.71 | 7.644 | 8 |
| 11 | O 21 | 0.0156 0.0125 0.0000 | 1.81 | 7.804 | 8 |
| 12 | O 21 | 0.0000 0.0000 0.0200 | 1.73 | 8.337 | 8 |
| 13 | O 25 | 0.0156 0.0125 0.0000 | 3.23 | 10.817 | 8 |
| 14 | O 25 | −0.0156 0.0125 0.0000 | 1.38 | 6.300 | 8 |
| 15 | O 25 | 0.0000 0.0000 0.0200 | 2.60 | 8.655 | 8 |
| 16 | O 29 | 0.0156 0.0125 0.0000 | 1.72 | 5.847 | 8 |
| 17 | O 29 | −0.0156 0.0125 0.0000 | 2.99 | 10.100 | 8 |
| 18 | O 29 | 0.0000 0.0000 0.0200 | 0.97 | 8.844 | 8 |
| 19 | Pb 41 | 0.0156 0.0125 0.0000 | 3.76 | 19.128 | 8 |
| 20 | Pb 41 | −0.0156 0.0125 0.0000 | 4.60 | 22.509 | 8 |
| 21 | Pb 41 | 0.0000 0.0000 0.0200 | 3.68 | 18.043 | 8 |
| 22 | Pb 49 | 0.0156 0.0125 0.0000 | 1.60 | 5.854 | 8 |
| 23 | Pb 49 | 0.0000 0.0000 0.0200 | 2.02 | 8.337 | 8 |
| 24 | Pb 53 | 0.0156 0.0125 0.0000 | 3.60 | 17.209 | 8 |
| 25 | Pb 53 | 0.0000 0.0000 0.0200 | 3.51 | 16.425 | 8 |
| 26 | Li 1 | −0.0156 −0.0125 0.0000 | 1.27 | 6.200 | 8 |
| 27 | Li 1 | 0.0000 0.0000 −0.0200 | 1.07 | 2.949 | 8 |
| 28 | Li 5 | −0.0156 −0.0125 0.0000 | 1.42 | 5.336 | 8 |
| 29 | Li 5 | 0.0000 0.0000 −0.0200 | 0.75 | 2.431 | 8 |
| 30 | O 9 | −0.0156 −0.0125 0.0000 | 2.57 | 10.440 | 8 |
| 31 | O 9 | 0.0000 0.0000 −0.0200 | 0.47 | 4.852 | 9 |
| 32 | O 13 | −0.0156 −0.0125 0.0000 | 2.34 | 10.520 | 8 |
| 33 | O 13 | 0.0000 0.0000 −0.0200 | 1.21 | 6.637 | 8 |
| 34 | O 17 | −0.0156 −0.0125 0.0000 | 2.27 | 10.244 | 8 |
| 35 | O 17 | 0.0000 0.0000 −0.0200 | 2.55 | 7.678 | 11 |
| 36 | O 21 | −0.0156 −0.0125 0.0000 | 1.59 | 8.271 | 8 |
| 37 | O 21 | 0.0000 0.0000 −0.0200 | 1.80 | 8.358 | 8 |
| 38 | O 25 | −0.0156 −0.0125 0.0000 | 1.15 | 10.145 | 8 |
| 39 | O 25 | 0.0156 −0.0125 0.0000 | 1.25 | 5.943 | 8 |
| 40 | O 25 | 0.0000 0.0000 −0.0200 | 0.98 | 8.326 | 8 |
| 41 | O 29 | −0.0156 −0.0125 0.0000 | 0.85 | 6.093 | 8 |
| 42 | O 29 | 0.0156 −0.0125 0.0000 | 1.22 | 9.960 | 8 |
| 43 | O 29 | 0.0000 0.0000 −0.0200 | 2.83 | 9.227 | 8 |
| 44 | Pb 41 | −0.0156 −0.0125 0.0000 | 4.12 | 19.313 | 8 |
| 45 | Pb 41 | 0.0156 −0.0125 0.0000 | 4.54 | 22.212 | 8 |
| 46 | Pb 41 | 0.0000 0.0000 −0.0200 | 3.70 | 17.870 | 8 |
| 47 | Pb 49 | −0.0156 −0.0125 0.0000 | 1.00 | 6.146 | 8 |
| 48 | Pb 49 | 0.0000 0.0000 −0.0200 | 1.50 | 8.284 | 9 |
| 49 | Pb 53 | −0.0156 −0.0125 0.0000 | 3.40 | 16.787 | 8 |
| 50 | Pb 53 | 0.0000 0.0000 −0.0200 | 3.32 | 16.728 | 8 |

## The run that the report quotes

```
DAV:   2    -0.118047291336E+04   -0.76925E-01   -0.14955E+00  8616   0.700E+00    0.209E+00
DAV:   3    -0.118048245530E+04   -0.95419E-02   -0.93890E-02  8128   0.176E+00    0.804E-01
DAV:   4    -0.118048405448E+04   -0.15992E-02   -0.15660E-02  8152   0.963E-01    0.242E-01
DAV:   5    -0.118048457665E+04   -0.52217E-03   -0.26213E-03  7528   0.367E-01    0.643E-02
DAV:   6    -0.118048455078E+04    0.25871E-04   -0.49930E-04  8344   0.114E-01    0.347E-02
DAV:   7    -0.118048455427E+04   -0.34937E-05   -0.88823E-05  7504   0.764E-02    0.108E-02
DAV:   8    -0.118048455429E+04   -0.15854E-07   -0.77815E-06  4792   0.214E-02
   1 F= -.11804846E+04 E0= -.11804846E+04  d E =-.837216E-62
```

```
  FREE ENERGIE OF THE ION-ELECTRON SYSTEM (eV)
  ---------------------------------------------------
  free  energy   TOTEN  =     -1180.48455429 eV

  energy  without entropy=    -1180.48455429  energy(sigma->0) =    -1180.48455429
 POSITION                                       TOTAL-FORCE (eV/Angst)
 -----------------------------------------------------------------------------------
     -3.31213      6.32064      9.92924         0.003528     -0.018415      0.008640
      3.31213      6.32064      9.92924        -0.014900      0.008906     -0.009084
      3.31213      4.28211      4.40266         0.001389      0.014641      0.009102
     -3.31213      4.28211      4.40266        -0.000856      0.016148      0.008155
      0.00000      7.04440      1.04872        -0.014497      0.039606     -0.019968
     -0.00000      1.74302      1.04872         0.002984      0.011355     -0.002190
      0.00000      8.85973      6.57530         0.000040     -0.016473     -0.002987
     -0.00000      3.55835      6.57530         0.000398     -0.014043     -0.004178
      3.31213      2.85274     10.29021        -0.036803      0.030353     -0.029761
     -3.31213      2.85274     10.29021         0.012017      0.021166     -0.030826
     -3.31213      7.75002      4.76363        -0.001961     -0.029225     -0.031115
      3.31213      7.75002      4.76363         0.001726     -0.030815     -0.036946
     -0.00000     10.47014      0.98402        -0.026767      0.016806     -0.017964
      0.00000      5.16877      0.98402         0.011855      0.008157     -0.011388
     -0.00000      5.43399      6.51060         0.001241     -0.017582     -0.010412
     -0.00000      0.13261      6.51060        -0.002513     -0.014344     -0.007288
     -3.31213      5.31348      6.10511        -0.000203      0.008126      0.044750
      3.31213      5.31348      6.10511         0.000034      0.007218      0.046700
      3.31213      5.28928      0.57853        -0.097926      0.072395      0.070343
     -3.31213      5.28928      0.57853         0.002554     -0.007614      0.044738
      0.00000      7.89183      4.75875         0.001420     -0.013578      0.006401
     -0.00000      2.59045      4.75875        -0.000201     -0.009490      0.002846
      0.00000      8.01231     10.28533        -0.044797      0.049635      0.013807
      0.00000      2.71093     10.28533         0.000319      0.007830      0.002366
     -1.64182      5.36791      9.31832        -0.035876     -0.046393     -0.039419
      4.98245      5.36791      9.31832        -0.056860     -0.002020     -0.072944
      1.64182      5.23485      3.79174         0.035352      0.037552     -0.041165
     -4.98245      5.23485      3.79174         0.033696      0.040473     -0.035262
      1.43861      2.89151      1.82055         0.017821     -0.045875      0.035518
      1.43861      8.19289      1.82055         0.023334     -0.058921      0.054046
     -1.43861      7.71125      7.34713        -0.016614      0.054327      0.035921
     -1.43861      2.40987      7.34713        -0.008818      0.049754      0.048212
     -1.43861      8.19289      1.82055        -0.034027     -0.018316      0.010397
     -1.43861      2.89151      1.82055        -0.010562     -0.055445      0.044141
      1.43861      2.40987      7.34713         0.013026      0.057290      0.042712
      1.43861      7.71125      7.34713         0.015805      0.051281      0.037228
     -4.98245      5.36791      9.31832         0.032793     -0.026635     -0.048128
      1.64182      5.36791      9.31832         0.050938     -0.054360     -0.024697
      4.98245      5.23485      3.79174        -0.038056      0.044533     -0.034394
     -1.64182      5.23485      3.79174        -0.033849      0.038070     -0.040307
      4.96571      4.05662     11.04053         0.394565     -0.227576      0.077277
     -1.64294      4.04413     11.04053        -0.001868      0.012942     -0.004804
     -4.98133      6.55863      5.51396        -0.002040     -0.008201     -0.002308
      1.64294      6.55863      5.51396        -0.009988     -0.001703      0.004669
      1.64294      4.04413     11.04053        -0.089059     -0.014580     -0.014231
     -4.98133      4.04413     11.04053        -0.088368     -0.018313     -0.005877
     -1.64294      6.55863      5.51396         0.006420     -0.001340      0.003304
      4.98133      6.55863      5.51396         0.005845     -0.009722     -0.003966
      3.31213      3.80844      7.90402        -0.002368     -0.031650     -0.035330
     -3.31213      3.80844      7.90402        -0.003950     -0.023901     -0.011416
     -3.31213      6.79432      2.37745         0.013460      0.026404     -0.014301
      3.31213      6.79432      2.37745        -0.006660      0.057122      0.015408
     -0.00000      9.36316      3.04659        -0.008777     -0.015229     -0.039087
     -0.00000      4.06178      3.04659        -0.004855     -0.002526     -0.002517
     -0.00000      6.54097      8.57317        -0.007607      0.044319      0.027364
     -0.00000      1.23959      8.57317         0.019065      0.007874     -0.009787
 -----------------------------------------------------------------------------------
    total drift:                               -0.000652      0.001297      0.026483
```

## Frequencies at the wave vectors that the supercell holds, in THz

(0.500, 0.500, 0.000): 1.38 1.66 1.76 1.81 1.91 1.98 2.09 2.15 2.51 2.65 2.68 2.77 2.79 2.85 3.08 3.11 3.67 3.90 3.94 4.13 4.21 4.27 4.28 4.60 5.05 5.42 5.86 6.04 6.24 6.61 6.77 6.79 6.79 7.01 8.00 8.49 8.59 8.73 9.08 9.41 9.53 9.62 9.72 10.01 10.22 10.25 10.30 10.38 10.77 10.81 11.13 11.31 11.38 11.39 11.54 11.77 11.83 11.93 12.36 12.40 12.51 12.62 12.72 13.12 13.13 13.61 13.64 13.80 14.04 14.14 14.14 14.16 14.30 14.85 14.94 15.13 15.42 15.71 16.41 16.55 18.86 18.86 18.90 18.93

Further known sources of error: the PAW files or their frozen cores; the phonons' missing dipole–dipole term.
